# A shear to the peak of the stress for F1-1: Li20Zr2Ti

Its self-consistent runs, the preliminary ones and those for corrections included. Energies and band edges depend on the cutoff and k-points, and different programs and functionals share no zero
| Program | Functional | Cutoff (eV) | Cell | Å³/atom | k-points | Energy (eV) | Pressure (GPa) | Largest force (eV/Å) |
| --- | --- | --- | --- | --- | --- | --- | --- | --- |
| Our DFT code | r2scan+rvv10 | 500 | Li20Zr2Ti1 | 20.730 | 71 | −14991.21920 | 0.000 | 0.0001 |
| Our DFT code | r2scan+rvv10 | 500 | Li20Zr2Ti1 | 20.788 | 114 | −14991.20926 | 0.000 | 0.0025 |
| Our DFT code | r2scan+rvv10 | 500 | Li20Zr2Ti1 | 20.788 | 98 | −14991.21232 | 0.000 | 0.0003 |
| Our DFT code | r2scan+rvv10 | 500 | Li20Zr2Ti1 | 20.996 | 98 | −14991.20184 | −0.194 | 0.0002 |
| Our DFT code | r2scan+rvv10 | 500 | Li20Zr2Ti1 | 20.996 | 98 | −14991.20976 | −0.196 | 0.0002 |
| Our DFT code | r2scan+rvv10 | 500 | Li20Zr2Ti1 | 20.996 | 98 | −14991.20873 | −0.145 | 0.0006 |
| Our DFT code | r2scan+rvv10 | 500 | Li20Zr2Ti1 | 20.788 | 98 | −14991.21067 | 0.000 | 0.0004 |
| Our DFT code | r2scan+rvv10 | 500 | Li20Zr2Ti1 | 20.788 | 98 | −14991.21011 | 0.001 | 0.0012 |
| Our DFT code | r2scan+rvv10 | 500 | Li20Zr2Ti1 | 20.783 | 98 | −14991.21380 | 0.001 | 0.0007 |
| Our DFT code | r2scan+rvv10 | 500 | Li20Zr2Ti1 | 20.784 | 98 | −14991.21378 | −0.000 | 0.0009 |
| Our DFT code | r2scan+rvv10 | 500 | Li20Zr2Ti1 | 20.771 | 98 | −14991.16979 | 0.003 | 0.0006 |
| Our DFT code | r2scan+rvv10 | 500 | Li20Zr2Ti1 | 20.802 | 98 | −14991.17701 | 0.002 | 0.0016 |
| Our DFT code | r2scan+rvv10 | 500 | Li20Zr2Ti1 | 20.802 | 98 | −14991.17712 | 0.000 | 0.0021 |
| Our DFT code | r2scan+rvv10 | 500 | Li20Zr2Ti1 | 20.825 | 98 | −14991.05972 | 0.009 | 0.0006 |
| Our DFT code | r2scan+rvv10 | 500 | Li20Zr2Ti1 | 20.863 | 98 | −14991.05912 | 0.005 | 0.0019 |
| Our DFT code | r2scan+rvv10 | 500 | Li20Zr2Ti1 | 20.864 | 98 | −14991.05948 | −0.000 | 0.0018 |
| Our DFT code | r2scan+rvv10 | 500 | Li20Zr2Ti1 | 20.924 | 98 | −14990.86831 | 0.024 | 0.0001 |
| Our DFT code | r2scan+rvv10 | 500 | Li20Zr2Ti1 | 21.014 | 98 | −14990.86812 | 0.002 | 0.0007 |
| Our DFT code | r2scan+rvv10 | 500 | Li20Zr2Ti1 | 21.029 | 98 | −14990.86811 | 0.003 | 0.0003 |
| Our DFT code | r2scan+rvv10 | 500 | Li20Zr2Ti1 | 21.180 | 98 | −14990.64911 | 0.026 | 0.0001 |
| Our DFT code | r2scan+rvv10 | 500 | Li20Zr2Ti1 | 21.208 | 98 | −14990.65004 | −0.000 | 0.0008 |
| Our DFT code | r2scan+rvv10 | 500 | Li20Zr2Ti1 | 21.373 | 98 | −14990.81866 | −0.066 | 0.0004 |
| Our DFT code | r2scan+rvv10 | 500 | Li20Zr2Ti1 | 21.196 | 98 | −14990.90357 | −0.065 | 0.0004 |
| Our DFT code | r2scan+rvv10 | 500 | Li20Zr2Ti1 | 20.979 | 98 | −14990.94237 | 0.020 | 0.0001 |
| Our DFT code | r2scan+rvv10 | 500 | Li20Zr2Ti1 | 20.986 | 98 | −14990.94252 | 0.001 | 0.0003 |
| Our DFT code | r2scan+rvv10 | 500 | Li20Zr2Ti1 | 21.120 | 98 | −14990.76085 | −0.002 | 0.0002 |
| Our DFT code | r2scan+rvv10 | 500 | Li20Zr2Ti1 | 21.292 | 98 | −14990.76190 | −0.043 | 0.0001 |
| Our DFT code | r2scan+rvv10 | 500 | Li20Zr2Ti1 | 21.101 | 98 | −14990.80103 | −0.017 | 0.0005 |
| Our DFT code | r2scan+rvv10 | 500 | Li20Zr2Ti1 | 21.102 | 98 | −14990.80209 | −0.002 | 0.0004 |
| Our DFT code | r2scan+rvv10 | 500 | Li20Zr2Ti1 | 21.100 | 98 | −14990.80188 | 0.000 | 0.0016 |
| Our DFT code | r2scan+rvv10 | 500 | Li20Zr2Ti1 | 21.164 | 98 | −14990.70608 | −0.002 | 0.0002 |
| Our DFT code | r2scan+rvv10 | 500 | Li20Zr2Ti1 | 21.155 | 98 | −14990.59183 | 0.031 | 0.0002 |
| Our DFT code | r2scan+rvv10 | 500 | Li20Zr2Ti1 | 21.284 | 98 | −14990.80748 | −0.049 | 0.0001 |
| Our DFT code | r2scan+rvv10 | 500 | Li20Zr2Ti1 | 21.200 | 98 | −14990.83459 | −0.041 | 0.0003 |
| Our DFT code | r2scan+rvv10 | 500 | Li20Zr2Ti1 | 21.056 | 98 | −14990.85622 | 0.008 | 0.0002 |
| Our DFT code | r2scan+rvv10 | 500 | Li20Zr2Ti1 | 21.057 | 98 | −14990.85632 | 0.002 | 0.0019 |
